# The study of a defect for F1-1: Li4MgN2O8

Its self-consistent runs, the preliminary ones and those for corrections included. Energies and band edges depend on the cutoff and k-points, and different programs and functionals share no zero. A gap that is reported also takes in k-points off these meshes
| Program | Functional | Cutoff (eV) | Cell | Å³/atom | k-points | Energy (eV) | Band edges on its mesh (eV) | Pressure (GPa) | Largest force (eV/Å) |
| --- | --- | --- | --- | --- | --- | --- | --- | --- | --- |
| Our DFT code | r2scan+rvv10 | 500 | Li16Mg4N8O32 | 9.454 | 10 | −32249.35561 | 4.0802 6.0248 | −0.008 | 0.0653 |
| Our DFT code | r2scan+rvv10 | 500 | Li16Mg4N8O32 | 9.443 | 10 | −32249.36078 | 4.0960 6.0241 | 0.002 | 0.0022 |
| Our DFT code | r2scan+rvv10 | 500 | Li16Mg4N8O32 | 9.443 | 37 | −32249.36066 | 4.0960 6.0235 | 0.002 | 0.0023 |
| Our DFT code | r2scan (the frozen core as stored) | 500 | Li16Mg4N8O32 | 9.443 | 10 | −32263.29668 | 4.1121 6.0311 | 0.786 | 0.0710 |
| Our DFT code | r2scan (the frozen core as stored) | 500 | Li16Mg4N8O32 | 9.443 | 37 | −32263.29656 | 4.1121 6.0305 | 0.786 | 0.0710 |
| Our DFT code | r2scan (the frozen core as stored) | 500 | Li16Mg4N8O32 | 9.443 | 37 | −32263.29656 | 4.1121 6.0305 |  |  |
| Our DFT code | hse06 (the frozen core as stored) | 500 | Li16Mg4N8O32 | 9.443 | 7 | −32192.48512 | 3.3677 6.4990 |  |  |
| Our DFT code | r2scan (the frozen core as stored) | 500 | Li16Mg4N8O32 | 9.443 | 22 | −32263.29657 | 4.1121 6.0302 | 0.786 | 0.0710 |
| VASP | r2scan | 420 | Li16Mg4N8O32 | 9.443 | 22 | −403.89708 |  | −1.225 | 0.6492 |
| VASP | r2scan+rvv10 | 420 | Li16Mg4N8O32 | 9.443 | 22 | −395.98516 |  | −2.065 | 0.7127 |
| Our DFT code | r2scan | 500 | Li16Mg4N8O32 | 9.443 | 10 | −32263.26917 | 4.1136 6.0351 | 0.825 | 0.0598 |
| Our DFT code | r2scan | 500 | Li16Mg4N8O32 | 9.443 | 37 | −32263.26905 | 4.1136 6.0345 | 0.825 | 0.0598 |
| Our DFT code | r2scan | 500 | Li16Mg4N8O32 | 9.443 | 10 | −32263.26917 | 4.1136 6.0351 |  |  |
| Our DFT code | r2scan | 500 | Li16Mg4N8O32 | 9.443 | 16 | −32263.26912 | 4.1136 6.0351 |  |  |
| VASP | r2scan+rvv10 | 420 | C4 | 9.210 | 132 | −39.45117 |  | −0.792 | 0.0000 |
| VASP | r2scan+rvv10 | 420 | Li1 | 21.007 | 104 | −2.31585 |  | 0.018 | 0.0000 |
| VASP | r2scan+rvv10 | 420 | Mg2 | 22.578 | 105 | −8.04282 |  | −0.419 | 0.0000 |
| VASP | r2scan+rvv10 | 420 | N2 | 764.940 | 1 | −17.72354 |  | 0.018 | 2.9433 |
| Our DFT code | r2scan+rvv10 (spin) | 500 | Li2O1 | 7.961 | 20 | −981.73639 | 2.7306 8.6154 | −0.514 | 0.0000 |
| Our DFT code | r2scan+rvv10 | 500 | Li2O1 | 7.923 | 16 | −981.73658 | 2.7640 8.4828 | −0.097 | 0.0000 |
| Our DFT code | r2scan+rvv10 | 500 | Li2O1 | 7.923 | 72 | −981.73661 | 2.7638 8.4828 | −0.097 | 0.0000 |
| Our DFT code | r2scan+rvv10 (spin) | 500 | Mg1O1 | 9.263 | 29 | −2497.66758 | 7.8107 13.4799 | −0.560 | 0.0000 |
| Our DFT code | r2scan+rvv10 | 500 | Mg1O1 | 9.223 | 20 | −2497.66765 | 7.8645 13.5781 | 0.170 | 0.0000 |
| Our DFT code | r2scan+rvv10 | 500 | Mg1O1 | 9.223 | 73 | −2497.66769 | 7.8644 13.5781 | 0.172 | 0.0000 |
| Our DFT code | r2scan+rvv10 (spin) | 500 | Li2N2O6 | 9.478 | 16 | −4583.75931 | 2.3998 6.0792 | −0.920 | 0.0893 |
| Our DFT code | r2scan+rvv10 | 500 | Li2N2O6 | 9.219 | 16 | −4583.77106 | 2.6372 6.3284 | 0.045 | 0.0197 |
| Our DFT code | r2scan+rvv10 | 500 | Li2N2O6 | 9.219 | 55 | −4583.77105 | 2.6523 6.3235 | 0.045 | 0.0197 |
| Our DFT code | r2scan+rvv10 (spin) | 500 | Li4O4 | 7.877 | 20 | −3095.23988 | 4.3562 7.1679 | −0.138 | 0.0328 |
| Our DFT code | r2scan+rvv10 | 500 | Li4O4 | 7.877 | 16 | −3095.23989 | 4.3534 7.1679 | −0.138 | 0.0330 |
| Our DFT code | r2scan+rvv10 | 500 | Li4O4 | 7.877 | 57 | −3095.23990 | 4.3572 7.1679 | −0.138 | 0.0329 |
| Our DFT code | r2scan+rvv10 (spin) | 500 | Li4C2O6 | 9.665 | 23 | −4741.57384 | 1.9546 7.7837 | −0.763 | 0.0823 |
| Our DFT code | r2scan+rvv10 | 500 | Li4C2O6 | 9.476 | 17 | −4741.58241 | 2.0743 7.8947 | −0.067 | 0.0157 |
| Our DFT code | r2scan+rvv10 | 500 | Li4C2O6 | 9.476 | 95 | −4741.58239 | 2.0875 7.8947 | −0.066 | 0.0157 |
| Our DFT code | r2scan+rvv10 (spin) | 500 | Li1Mg31O32 | 9.227 | 4 | −78200.54376 |  | −0.076 | 0.0635 |
| Our DFT code | r2scan+rvv10 | 500 | Li1Mg31O32 | 9.225 | 6 | −78200.56106 |  | −0.071 | 0.0253 |
| Our DFT code | r2scan+rvv10 | 500 | Li1Mg31O32 | 9.225 | 19 | −78200.54516 |  | −0.066 | 0.0272 |

Its other runs
| Program | Run | Functional | Cutoff or basis | Atoms | k-mesh | Charge | Energy (eV) | Levels round the gap (eV) |
| --- | --- | --- | --- | --- | --- | --- | --- | --- |
| VASP | supercell | pbesol | 420 eV | 120 | one point |  | −715.08702 | 1.756 1.901 3.430 3.522 |
| VASP | supercell | pbesol | 420 eV | 120 | one point | -1 | −717.10266 | 1.745 1.894 3.378 3.461 |
| VASP | supercell | pbesol | 420 eV | 120 | one point | -1 | −717.09840 | 1.745 1.895 3.379 3.462 |
| VASP | supercell | pbesol | 420 eV | 120 | one point | -1 | −717.11775 | 1.742 1.892 3.370 3.455 |
| VASP | supercell | pbesol | 420 eV | 120 | one point | +1 | −720.61862 | 1.450 1.526 1.601 3.454 |
| VASP | supercell | pbesol | 420 eV | 120 | one point | +1 | −720.60407 | 1.455 1.543 1.608 3.453 |
| VASP | supercell | pbesol | 420 eV | 120 | one point | +1 | −720.61198 | 1.457 1.537 1.609 3.451 |
| VASP | supercell | pbesol | 420 eV | 120 | one point |  | −718.98204 | 1.564 1.655 3.417 3.499; 1.602 1.667 1.835 3.418 |
| VASP | supercell | pbesol | 420 eV | 120 | one point |  | −718.98458 | 1.567 1.663 3.413 3.494; 1.606 1.676 1.843 3.414 |
| VASP | supercell | r2scan+rvv10 | 420 eV | 120 | one point |  | −792.08295 | 1.497 1.639 3.434 3.523 |
| VASP | supercell | r2scan+rvv10 | 420 eV | 120 | one point | -1 | −794.52827 | 1.485 1.631 3.362 3.450 |
| VASP | supercell distorted for a carrier | pbesol | 420 eV | 120 | one point | -1 | −716.58604 | 1.832 2.520 3.261 3.331 |
| VASP | supercell distorted for a carrier | pbesol | 420 eV | 120 | one point | -1 | −716.59259 | 1.852 2.512 3.261 3.332 |
| VASP | supercell distorted for a carrier | pbesol | 420 eV | 120 | one point | -1 | −716.59485 | 1.853 2.511 3.259 3.327 |
| VASP | supercell distorted for a carrier | pbesol | 420 eV | 120 | one point | -1 | −716.66208 | 2.176 2.578 3.285 3.397 |
| VASP | supercell distorted for a carrier | r2scan+rvv10 | 420 eV | 120 | one point | -1 | −793.98685 | 2.109 2.459 3.259 3.385 |
| VASP | supercell distorted for a carrier | r2scan+rvv10 | 420 eV | 120 | one point | -1 | −793.96481 | 1.573 2.244 3.253 3.318 |
| VASP | supercell | pbesol | 420 eV | 120 | one point | -1 | −717.11565 | 1.753 1.905 3.370 3.452 |
| VASP | supercell | pbesol | 420 eV | 120 | one point | -1 | −717.11872 | 1.743 1.893 3.370 3.454 |
